# Phonons of S135 in DFT: AgB3PbF12

Calculated with VASP (r²SCAN+rVV10) and phonopy.

## The displacements

| Run | Atom | Displacement (Å) | Energy above the undisplaced cell (meV) | Restoring force over displacement (eV/Å²) | Electronic steps |
| --- | --- | --- | --- | --- | --- |
| 1 | B 1 | 0.0000 −0.0099 −0.0174 | 6.79 | 33.778 | 10 |
| 2 | B 1 | 0.0114 0.0165 −0.0000 | 6.95 | 34.569 | 10 |
| 3 | B 1 | 0.0114 −0.0165 0.0000 | 6.50 | 32.455 | 10 |
| 4 | B 3 | 0.0000 −0.0099 −0.0174 | 6.54 | 33.526 | 9 |
| 5 | B 3 | 0.0114 0.0165 −0.0000 | 7.51 | 36.880 | 9 |
| 6 | B 3 | 0.0114 −0.0165 0.0000 | 7.21 | 35.684 | 9 |
| 7 | B 5 | 0.0000 −0.0099 −0.0174 | 7.16 | 35.148 | 10 |
| 8 | B 5 | 0.0114 0.0165 −0.0000 | 7.04 | 35.331 | 9 |
| 9 | B 5 | 0.0114 −0.0165 0.0000 | 6.71 | 33.566 | 9 |
| 10 | B 7 | 0.0000 −0.0099 −0.0174 | 6.64 | 33.807 | 9 |
| 11 | B 7 | 0.0114 0.0165 −0.0000 | 6.49 | 32.435 | 10 |
| 12 | B 7 | 0.0114 −0.0165 0.0000 | 7.01 | 34.500 | 9 |
| 13 | B 9 | 0.0000 −0.0099 −0.0174 | 6.47 | 32.198 | 10 |
| 14 | B 9 | 0.0114 0.0165 −0.0000 | 7.30 | 35.736 | 9 |
| 15 | B 9 | 0.0114 −0.0165 0.0000 | 7.22 | 36.916 | 9 |
| 16 | B 11 | 0.0000 −0.0099 −0.0174 | 7.47 | 37.398 | 9 |
| 17 | B 11 | 0.0114 0.0165 −0.0000 | 6.72 | 33.647 | 10 |
| 18 | B 11 | 0.0114 −0.0165 0.0000 | 7.07 | 35.353 | 9 |
| 19 | F 13 | 0.0000 −0.0099 −0.0174 | 4.27 | 21.800 | 9 |
| 20 | F 13 | 0.0114 0.0165 −0.0000 | 1.13 | 5.923 | 9 |
| 21 | F 13 | 0.0114 −0.0165 0.0000 | 1.19 | 5.872 | 9 |
| 22 | F 15 | 0.0000 −0.0099 −0.0174 | 1.09 | 5.754 | 10 |
| 23 | F 15 | 0.0114 0.0165 −0.0000 | 3.68 | 18.131 | 10 |
| 24 | F 15 | 0.0114 −0.0165 0.0000 | 2.44 | 12.779 | 10 |
| 25 | F 17 | 0.0000 −0.0099 −0.0174 | 4.04 | 18.729 | 9 |
| 26 | F 17 | 0.0114 0.0165 −0.0000 | 3.69 | 19.937 | 9 |
| 27 | F 17 | 0.0114 −0.0165 0.0000 | 3.04 | 14.128 | 9 |
| 28 | F 19 | 0.0000 −0.0099 −0.0174 | 5.06 | 24.662 | 9 |
| 29 | F 19 | 0.0114 0.0165 −0.0000 | 3.10 | 16.037 | 9 |
| 30 | F 19 | 0.0114 −0.0165 0.0000 | 3.10 | 14.728 | 10 |
| 31 | F 21 | 0.0000 −0.0099 −0.0174 | 1.48 | 7.207 | 9 |
| 32 | F 21 | 0.0114 0.0165 −0.0000 | 3.71 | 18.773 | 9 |
| 33 | F 21 | 0.0114 −0.0165 0.0000 | 3.94 | 19.762 | 10 |
| 34 | F 23 | 0.0000 −0.0099 −0.0174 | 4.20 | 21.532 | 9 |
| 35 | F 23 | 0.0114 0.0165 −0.0000 | 1.34 | 6.367 | 9 |
| 36 | F 23 | 0.0114 −0.0165 0.0000 | 1.32 | 6.752 | 9 |
| 37 | F 25 | 0.0000 −0.0099 −0.0174 | 4.25 | 19.733 | 9 |
| 38 | F 25 | 0.0114 0.0165 −0.0000 | 1.19 | 5.882 | 10 |
| 39 | F 25 | 0.0114 −0.0165 0.0000 | 1.23 | 5.825 | 10 |
| 40 | F 27 | 0.0000 −0.0099 −0.0174 | 2.65 | 12.836 | 9 |
| 41 | F 27 | 0.0114 0.0165 −0.0000 | 2.36 | 12.218 | 9 |
| 42 | F 27 | 0.0114 −0.0165 0.0000 | 1.46 | 6.959 | 9 |
| 43 | F 29 | 0.0000 −0.0099 −0.0174 | 3.82 | 20.495 | 10 |
| 44 | F 29 | 0.0114 0.0165 −0.0000 | 2.91 | 13.825 | 9 |
| 45 | F 29 | 0.0114 −0.0165 0.0000 | 3.82 | 20.094 | 10 |
| 46 | F 31 | 0.0000 −0.0099 −0.0174 | 1.20 | 5.456 | 9 |
| 47 | F 31 | 0.0114 0.0165 −0.0000 | 2.35 | 12.938 | 9 |
| 48 | F 31 | 0.0114 −0.0165 0.0000 | 3.77 | 18.298 | 9 |
| 49 | F 33 | 0.0000 −0.0099 −0.0174 | 1.39 | 7.389 | 10 |
| 50 | F 33 | 0.0114 0.0165 −0.0000 | 3.79 | 19.745 | 10 |
| 51 | F 33 | 0.0114 −0.0165 0.0000 | 3.92 | 18.860 | 10 |
| 52 | F 35 | 0.0000 −0.0099 −0.0174 | 3.95 | 19.590 | 10 |
| 53 | F 35 | 0.0114 0.0165 −0.0000 | 1.35 | 6.650 | 9 |
| 54 | F 35 | 0.0114 −0.0165 0.0000 | 1.33 | 6.291 | 9 |
| 55 | F 37 | 0.0000 −0.0099 −0.0174 | 2.50 | 13.786 | 9 |
| 56 | F 37 | 0.0114 0.0165 −0.0000 | 1.34 | 5.645 | 9 |
| 57 | F 37 | 0.0114 −0.0165 0.0000 | 4.31 | 23.448 | 9 |
| 58 | F 39 | 0.0000 −0.0099 −0.0174 | 1.79 | 9.279 | 10 |
| 59 | F 39 | 0.0114 0.0165 −0.0000 | 2.80 | 14.025 | 10 |
| 60 | F 39 | 0.0114 −0.0165 0.0000 | 1.89 | 9.875 | 9 |
| 61 | F 41 | 0.0000 −0.0099 −0.0174 | 1.32 | 6.119 | 9 |
| 62 | F 41 | 0.0114 0.0165 −0.0000 | 5.34 | 27.555 | 9 |
| 63 | F 41 | 0.0114 −0.0165 0.0000 | 1.17 | 5.416 | 10 |
| 64 | F 43 | 0.0000 −0.0099 −0.0174 | 5.39 | 27.419 | 9 |
| 65 | F 43 | 0.0114 0.0165 −0.0000 | 3.12 | 14.717 | 10 |
| 66 | F 43 | 0.0114 −0.0165 0.0000 | 3.10 | 15.748 | 9 |
| 67 | F 45 | 0.0000 −0.0099 −0.0174 | 1.86 | 9.792 | 10 |
| 68 | F 45 | 0.0114 0.0165 −0.0000 | 4.72 | 22.580 | 9 |
| 69 | F 45 | 0.0114 −0.0165 0.0000 | 1.03 | 5.719 | 10 |
| 70 | F 47 | 0.0000 −0.0099 −0.0174 | 1.17 | 5.953 | 9 |
| 71 | F 47 | 0.0114 0.0165 −0.0000 | 1.05 | 6.074 | 10 |
| 72 | F 47 | 0.0114 −0.0165 0.0000 | 4.04 | 19.880 | 9 |
| 73 | F 49 | 0.0000 −0.0099 −0.0174 | 1.97 | 9.464 | 9 |
| 74 | F 49 | 0.0114 0.0165 −0.0000 | 1.11 | 5.837 | 10 |
| 75 | F 49 | 0.0114 −0.0165 0.0000 | 4.61 | 22.555 | 9 |
| 76 | F 51 | 0.0000 −0.0099 −0.0174 | 2.60 | 13.221 | 9 |
| 77 | F 51 | 0.0114 0.0165 −0.0000 | 1.41 | 7.050 | 10 |
| 78 | F 51 | 0.0114 −0.0165 0.0000 | 2.46 | 12.299 | 9 |
| 79 | F 53 | 0.0000 −0.0099 −0.0174 | 1.17 | 6.124 | 10 |
| 80 | F 53 | 0.0114 0.0165 −0.0000 | 4.08 | 19.849 | 9 |
| 81 | F 53 | 0.0114 −0.0165 0.0000 | 1.05 | 5.929 | 9 |
| 82 | F 55 | 0.0000 −0.0099 −0.0174 | 1.85 | 9.524 | 10 |
| 83 | F 55 | 0.0114 0.0165 −0.0000 | 1.95 | 9.529 | 9 |
| 84 | F 55 | 0.0114 −0.0165 0.0000 | 2.86 | 14.136 | 10 |
| 85 | F 57 | 0.0000 −0.0099 −0.0174 | 2.87 | 13.591 | 9 |
| 86 | F 57 | 0.0114 0.0165 −0.0000 | 4.68 | 23.679 | 10 |
| 87 | F 57 | 0.0114 −0.0165 0.0000 | 1.20 | 5.663 | 9 |
| 88 | F 59 | 0.0000 −0.0099 −0.0174 | 1.18 | 6.137 | 10 |
| 89 | F 59 | 0.0114 0.0165 −0.0000 | 1.10 | 5.363 | 9 |
| 90 | F 59 | 0.0114 −0.0165 0.0000 | 5.33 | 27.213 | 9 |
| 91 | Ag 61 | 0.0000 −0.0099 −0.0174 | 0.52 | 2.812 | 10 |
| 92 | Ag 61 | 0.0114 0.0165 −0.0000 | 0.66 | 3.266 | 9 |
| 93 | Ag 61 | 0.0114 −0.0165 0.0000 | 0.74 | 4.024 | 9 |
| 94 | Ag 63 | 0.0000 −0.0099 −0.0174 | 0.67 | 2.819 | 9 |
| 95 | Ag 63 | 0.0114 0.0165 −0.0000 | 0.80 | 4.075 | 10 |
| 96 | Ag 63 | 0.0114 −0.0165 0.0000 | 0.68 | 3.297 | 9 |
| 97 | Pb 65 | 0.0000 −0.0099 −0.0174 | 1.26 | 6.062 | 9 |
| 98 | Pb 65 | 0.0114 0.0165 −0.0000 | 1.08 | 5.456 | 9 |
| 99 | Pb 65 | 0.0114 −0.0165 0.0000 | 1.30 | 6.220 | 9 |
| 100 | Pb 67 | 0.0000 −0.0099 −0.0174 | 1.16 | 5.978 | 9 |
| 101 | Pb 67 | 0.0114 0.0165 −0.0000 | 1.30 | 6.172 | 9 |
| 102 | Pb 67 | 0.0114 −0.0165 0.0000 | 1.04 | 5.487 | 10 |
| 103 | B 1 | −0.0000 0.0099 0.0174 | 6.72 | 33.822 | 9 |
| 104 | B 1 | −0.0114 −0.0165 0.0000 | 7.27 | 36.587 | 10 |
| 105 | B 1 | −0.0114 0.0165 −0.0000 | 6.44 | 32.297 | 9 |
| 106 | B 3 | −0.0000 0.0099 0.0174 | 6.59 | 32.136 | 9 |
| 107 | B 3 | −0.0114 −0.0165 0.0000 | 7.05 | 35.963 | 9 |
| 108 | B 3 | −0.0114 0.0165 −0.0000 | 7.16 | 36.258 | 9 |
| 109 | B 5 | −0.0000 0.0099 0.0174 | 7.34 | 37.388 | 10 |
| 110 | B 5 | −0.0114 −0.0165 0.0000 | 7.11 | 35.399 | 10 |
| 111 | B 5 | −0.0114 0.0165 −0.0000 | 6.58 | 32.924 | 10 |
| 112 | B 7 | −0.0000 0.0099 0.0174 | 6.88 | 33.849 | 9 |
| 113 | B 7 | −0.0114 −0.0165 0.0000 | 6.44 | 32.268 | 9 |
| 114 | B 7 | −0.0114 0.0165 −0.0000 | 7.17 | 36.455 | 9 |
| 115 | B 9 | −0.0000 0.0099 0.0174 | 6.67 | 33.545 | 10 |
| 116 | B 9 | −0.0114 −0.0165 0.0000 | 7.10 | 36.350 | 10 |
| 117 | B 9 | −0.0114 0.0165 −0.0000 | 7.36 | 36.033 | 9 |
| 118 | B 11 | −0.0000 0.0099 0.0174 | 7.04 | 35.200 | 9 |
| 119 | B 11 | −0.0114 −0.0165 0.0000 | 6.62 | 33.044 | 9 |
| 120 | B 11 | −0.0114 0.0165 −0.0000 | 7.09 | 35.432 | 10 |
| 121 | F 13 | −0.0000 0.0099 0.0174 | 4.04 | 19.801 | 10 |
| 122 | F 13 | −0.0114 −0.0165 0.0000 | 1.25 | 5.899 | 10 |
| 123 | F 13 | −0.0114 0.0165 −0.0000 | 1.19 | 5.976 | 9 |
| 124 | F 15 | −0.0000 0.0099 0.0174 | 1.14 | 5.455 | 9 |
| 125 | F 15 | −0.0114 −0.0165 0.0000 | 3.85 | 19.678 | 10 |
| 126 | F 15 | −0.0114 0.0165 −0.0000 | 2.61 | 12.574 | 10 |
| 127 | F 17 | −0.0000 0.0099 0.0174 | 3.70 | 20.261 | 10 |
| 128 | F 17 | −0.0114 −0.0165 0.0000 | 3.96 | 18.523 | 9 |
| 129 | F 17 | −0.0114 0.0165 −0.0000 | 2.72 | 14.928 | 10 |
| 130 | F 19 | −0.0000 0.0099 0.0174 | 5.34 | 27.404 | 10 |
| 131 | F 19 | −0.0114 −0.0165 0.0000 | 3.17 | 15.279 | 9 |
| 132 | F 19 | −0.0114 0.0165 −0.0000 | 2.92 | 15.400 | 9 |
| 133 | F 21 | −0.0000 0.0099 0.0174 | 1.42 | 7.301 | 10 |
| 134 | F 21 | −0.0114 −0.0165 0.0000 | 4.10 | 20.304 | 9 |
| 135 | F 21 | −0.0114 0.0165 −0.0000 | 3.67 | 18.353 | 9 |
| 136 | F 23 | −0.0000 0.0099 0.0174 | 4.02 | 19.817 | 10 |
| 137 | F 23 | −0.0114 −0.0165 0.0000 | 1.17 | 6.413 | 9 |
| 138 | F 23 | −0.0114 0.0165 −0.0000 | 1.33 | 6.755 | 9 |
| 139 | F 25 | −0.0000 0.0099 0.0174 | 4.02 | 21.663 | 9 |
| 140 | F 25 | −0.0114 −0.0165 0.0000 | 1.16 | 5.840 | 9 |
| 141 | F 25 | −0.0114 0.0165 −0.0000 | 1.11 | 5.932 | 9 |
| 142 | F 27 | −0.0000 0.0099 0.0174 | 2.57 | 13.269 | 9 |
| 143 | F 27 | −0.0114 −0.0165 0.0000 | 2.58 | 12.501 | 9 |
| 144 | F 27 | −0.0114 0.0165 −0.0000 | 1.31 | 6.892 | 10 |
| 145 | F 29 | −0.0000 0.0099 0.0174 | 4.07 | 18.867 | 9 |
| 146 | F 29 | −0.0114 −0.0165 0.0000 | 2.80 | 14.596 | 9 |
| 147 | F 29 | −0.0114 0.0165 −0.0000 | 3.90 | 18.480 | 9 |
| 148 | F 31 | −0.0000 0.0099 0.0174 | 1.01 | 5.614 | 10 |
| 149 | F 31 | −0.0114 −0.0165 0.0000 | 2.76 | 12.712 | 9 |
| 150 | F 31 | −0.0114 0.0165 −0.0000 | 3.87 | 19.837 | 9 |
| 151 | F 33 | −0.0000 0.0099 0.0174 | 1.54 | 7.249 | 10 |
| 152 | F 33 | −0.0114 −0.0165 0.0000 | 3.83 | 18.418 | 9 |
| 153 | F 33 | −0.0114 0.0165 −0.0000 | 3.91 | 20.306 | 10 |
| 154 | F 35 | −0.0000 0.0099 0.0174 | 4.24 | 21.200 | 10 |
| 155 | F 35 | −0.0114 −0.0165 0.0000 | 1.35 | 6.724 | 9 |
| 156 | F 35 | −0.0114 0.0165 −0.0000 | 1.24 | 6.329 | 10 |
| 157 | F 37 | −0.0000 0.0099 0.0174 | 2.94 | 13.444 | 9 |
| 158 | F 37 | −0.0114 −0.0165 0.0000 | 0.89 | 5.551 | 9 |
| 159 | F 37 | −0.0114 0.0165 −0.0000 | 4.68 | 21.549 | 9 |
| 160 | F 39 | −0.0000 0.0099 0.0174 | 1.92 | 9.321 | 10 |
| 161 | F 39 | −0.0114 −0.0165 0.0000 | 2.68 | 13.448 | 9 |
| 162 | F 39 | −0.0114 0.0165 −0.0000 | 2.01 | 9.604 | 10 |
| 163 | F 41 | −0.0000 0.0099 0.0174 | 1.14 | 6.153 | 9 |
| 164 | F 41 | −0.0114 −0.0165 0.0000 | 5.11 | 24.804 | 9 |
| 165 | F 41 | −0.0114 0.0165 −0.0000 | 0.95 | 5.236 | 9 |
| 166 | F 43 | −0.0000 0.0099 0.0174 | 5.04 | 24.817 | 9 |
| 167 | F 43 | −0.0114 −0.0165 0.0000 | 2.91 | 15.380 | 9 |
| 168 | F 43 | −0.0114 0.0165 −0.0000 | 3.06 | 15.039 | 10 |
| 169 | F 45 | −0.0000 0.0099 0.0174 | 2.03 | 9.653 | 9 |
| 170 | F 45 | −0.0114 −0.0165 0.0000 | 4.77 | 24.895 | 10 |
| 171 | F 45 | −0.0114 0.0165 −0.0000 | 1.26 | 5.726 | 9 |
| 172 | F 47 | −0.0000 0.0099 0.0174 | 1.24 | 6.096 | 10 |
| 173 | F 47 | −0.0114 −0.0165 0.0000 | 1.35 | 5.999 | 9 |
| 174 | F 47 | −0.0114 0.0165 −0.0000 | 4.23 | 21.475 | 9 |
| 175 | F 49 | −0.0000 0.0099 0.0174 | 1.84 | 9.573 | 9 |
| 176 | F 49 | −0.0114 −0.0165 0.0000 | 1.23 | 5.781 | 10 |
| 177 | F 49 | −0.0114 0.0165 −0.0000 | 4.85 | 24.753 | 9 |
| 178 | F 51 | −0.0000 0.0099 0.0174 | 2.62 | 12.845 | 9 |
| 179 | F 51 | −0.0114 −0.0165 0.0000 | 1.38 | 6.880 | 9 |
| 180 | F 51 | −0.0114 0.0165 −0.0000 | 2.49 | 12.457 | 9 |
| 181 | F 53 | −0.0000 0.0099 0.0174 | 1.24 | 5.916 | 9 |
| 182 | F 53 | −0.0114 −0.0165 0.0000 | 4.21 | 21.658 | 9 |
| 183 | F 53 | −0.0114 0.0165 −0.0000 | 1.31 | 5.921 | 10 |
| 184 | F 55 | −0.0000 0.0099 0.0174 | 1.91 | 9.340 | 9 |
| 185 | F 55 | −0.0114 −0.0165 0.0000 | 1.87 | 9.590 | 9 |
| 186 | F 55 | −0.0114 0.0165 −0.0000 | 2.67 | 13.553 | 10 |
| 187 | F 57 | −0.0000 0.0099 0.0174 | 2.68 | 14.152 | 10 |
| 188 | F 57 | −0.0114 −0.0165 0.0000 | 4.38 | 21.655 | 9 |
| 189 | F 57 | −0.0114 0.0165 −0.0000 | 1.07 | 5.676 | 9 |
| 190 | F 59 | −0.0000 0.0099 0.0174 | 1.27 | 6.151 | 10 |
| 191 | F 59 | −0.0114 −0.0165 0.0000 | 1.03 | 5.209 | 10 |
| 192 | F 59 | −0.0114 0.0165 −0.0000 | 5.03 | 24.686 | 9 |
| 193 | Ag 61 | −0.0000 0.0099 0.0174 | 0.60 | 2.798 | 9 |
| 194 | Ag 61 | −0.0114 −0.0165 0.0000 | 0.63 | 3.183 | 9 |
| 195 | Ag 61 | −0.0114 0.0165 −0.0000 | 0.84 | 3.901 | 9 |
| 196 | Ag 63 | −0.0000 0.0099 0.0174 | 0.44 | 2.799 | 9 |
| 197 | Ag 63 | −0.0114 −0.0165 0.0000 | 0.79 | 3.907 | 10 |
| 198 | Ag 63 | −0.0114 0.0165 −0.0000 | 0.60 | 3.147 | 9 |
| 199 | Pb 65 | −0.0000 0.0099 0.0174 | 1.15 | 5.976 | 9 |
| 200 | Pb 65 | −0.0114 −0.0165 0.0000 | 1.11 | 5.459 | 10 |
| 201 | Pb 65 | −0.0114 0.0165 −0.0000 | 1.21 | 6.300 | 10 |
| 202 | Pb 67 | −0.0000 0.0099 0.0174 | 1.24 | 6.075 | 9 |
| 203 | Pb 67 | −0.0114 −0.0165 0.0000 | 1.18 | 6.262 | 10 |
| 204 | Pb 67 | −0.0114 0.0165 −0.0000 | 1.16 | 5.540 | 9 |

## The run that the report quotes

```
DAV:   4    -0.711876008720E+03    0.34473E-02   -0.22961E-02  1064   0.855E-01    0.371E-01
DAV:   5    -0.711875549341E+03    0.45938E-03   -0.96153E-03   984   0.471E-01    0.830E-02
DAV:   6    -0.711875526554E+03    0.22787E-04   -0.60118E-04  1088   0.174E-01    0.477E-02
DAV:   7    -0.711875541003E+03   -0.14449E-04   -0.41802E-04  1128   0.103E-01    0.265E-02
DAV:   8    -0.711875544230E+03   -0.32273E-05   -0.75928E-05   824   0.546E-02    0.858E-03
DAV:   9    -0.711875542776E+03    0.14546E-05   -0.20525E-05   808   0.190E-02    0.485E-03
DAV:  10    -0.711875542531E+03    0.24457E-06   -0.30540E-06   464   0.144E-02
   1 F= -.71187554E+03 E0= -.71187554E+03  d E =-.683241E-20
```

```
  FREE ENERGIE OF THE ION-ELECTRON SYSTEM (eV)
  ---------------------------------------------------
  free  energy   TOTEN  =      -711.87554253 eV

  energy  without entropy=     -711.87554253  energy(sigma->0) =     -711.87554253
 POSITION                                       TOTAL-FORCE (eV/Angst)
 -----------------------------------------------------------------------------------
      1.48757     -2.24209     -2.24301         0.003221      0.003948     -0.005079
      7.62700     -2.24256     -2.24103        -0.001270      0.000459      0.011159
      7.53775      3.51128     -4.74027        -0.007569     -0.001791      0.011016
      7.54257     -5.37370     -4.73771        -0.011744     -0.001927     -0.002439
      7.61288      2.96873     -0.74242         0.016550     -0.388086     -0.635715
      7.61771     -5.92617     -0.75723        -0.000316      0.000957     -0.000784
      4.55993     -2.39653     -5.54562        -0.015433     -0.007199     -0.000561
     10.69936     -2.39700     -5.54364         0.008708     -0.008262     -0.001542
      4.46931      0.75542     -3.06920        -0.000071     -0.000295      0.010240
      4.47412     -8.12956     -3.06664        -0.001766      0.003597      0.010863
      4.55084      1.28240     -7.04724        -0.012250      0.004482      0.000175
      4.55566     -7.60258     -7.04468         0.013436      0.003286      0.000972
      4.29858      0.80775     -1.65918         0.000588     -0.000813     -0.003412
     10.43801      0.80727     -1.65720         0.004683     -0.002138     -0.001644
      4.87053      2.44853     -7.78863         0.005593     -0.005875     -0.001450
      4.87535     -6.43645     -7.78607         0.001758     -0.006026     -0.000887
      4.41653     -3.66833     -6.15755         0.002640      0.015818      0.007835
     10.55596     -3.66881     -6.15557        -0.000160      0.015338      0.007421
      4.52391     -4.21819     -0.05296        -0.006111      0.007612      0.003641
      4.51910      4.66679     -0.05552         0.001842      0.008419      0.003237
      4.49309     -6.82423     -3.56928         0.003642      0.000094     -0.002367
      4.48828      2.06075     -3.57184         0.000733      0.002127     -0.002261
      4.57081     -2.54738     -4.15679        -0.002061      0.000921     -0.008947
     10.71024     -2.54786     -4.15481        -0.004937      0.000172     -0.007525
      7.38296      3.46530     -6.15295        -0.003907      0.000776      0.006393
      7.38778     -5.41969     -6.15039        -0.002848      0.001615      0.010645
      8.56930      3.14626     -1.75319        -0.085835      0.035492      0.176873
      8.57412     -5.73872     -1.75063         0.000699      0.004261      0.002027
      1.33060     -0.97906     -1.61690         0.001423     -0.007588     -0.007419
      7.47003     -0.97953     -1.61492         0.002547     -0.008208     -0.008972
      7.92917      1.78477     -0.02888         0.008838      0.050242      0.079026
      1.78974      1.78525     -0.03086         0.007486      0.007073      0.003880
      7.56452     -6.68226     -4.24190         0.000466      0.005178     -0.008838
      7.55971      2.20272     -4.24446        -0.000118     -0.003633     -0.016810
      1.49495     -2.07510     -3.62980        -0.003057      0.001601      0.000292
      7.63438     -2.07557     -3.62782        -0.002573      0.006901     -0.009826
      6.44484      4.20404     -4.21560         0.003165     -0.014661     -0.007852
      6.44966     -4.68094     -4.21304         0.007867     -0.016251     -0.007566
      6.34549      2.77944     -1.34000         0.084404      0.053687      0.111701
      6.35030     -6.10554     -1.33744         0.003834     -0.004363     -0.000744
      6.57964      5.80364     -1.86577        -0.000628      0.004411      0.008481
      6.58446     -3.08134     -1.86321         0.002357      0.008091      0.002179
      7.61015     -9.31747     -7.73950        -0.005032     -0.004672      0.004081
      7.60533     -0.43249     -7.74206        -0.008898      0.258890      0.224204
      2.59156     -4.71783     -4.42735        -0.000774     -0.006962     -0.006005
      8.73099     -4.71830     -4.42537        -0.000353     -0.007016     -0.002496
      2.72006     -2.76548     -1.81450         0.003973      0.006793     -0.000049
      8.85949     -2.76596     -1.81252         0.005371      0.006553     -0.004444
      5.66492      0.10543     -3.36491         0.007662     -0.001171     -0.003288
      5.66973     -8.77955     -3.36235         0.003422      0.000547      0.001102
      5.51014      1.09969     -6.05489         0.007359     -0.003395     -0.001519
      5.51496     -7.78529     -6.05233        -0.002528     -0.000010     -0.003069
      5.78605     -1.86374     -5.98057         0.014733      0.001127     -0.004222
      5.79087    -10.74872     -5.97801         0.000791     -0.005179     -0.000056
      9.43087     -7.41387     -6.45872        -0.001390      0.000293     -0.002549
      3.29144     -7.41339     -6.46070        -0.012860     -0.003395     -0.002175
      3.38584      0.05428     -3.60185        -0.005194     -0.000409      0.004603
      9.52527      0.05380     -3.59987        -0.011691     -0.003589     -0.000842
      3.50642     -1.57522     -5.93184         0.002240     -0.000860     -0.003041
      9.64585     -1.57570     -5.92986        -0.009547      0.005526     -0.006670
      9.12990     -4.94432     -7.75461         0.001439     -0.000888     -0.003524
      2.99047     -4.94385     -7.75659         0.003072      0.001154     -0.001874
      6.03570     -8.57326     -0.04507        -0.001081      0.002480      0.004237
      6.03088      0.31172     -0.04763         0.000737      0.006942     -0.002628
      7.59444     -9.00353     -5.21992        -0.001100      0.003045      0.003606
      7.58962     -0.11855     -5.22248        -0.000207      0.019695      0.071797
      4.51852     -4.51348     -2.57703        -0.026436     -0.024423      0.006073
      4.51370      4.37151     -2.57959         0.012465     -0.020519      0.003331
 -----------------------------------------------------------------------------------
    total drift:                               -0.006865      0.000817      0.001360
```

## Frequencies at the wave vectors that the supercell holds, in THz

(0.500, 0.500, 0.500): 0.95 0.98 1.01 1.04 1.28 1.30 1.46 1.48 1.64 1.66 1.73 1.74 1.99 2.00 2.07 2.08 2.51 2.53 2.65 2.66 2.69 2.72 2.91 2.93 3.05 3.06 3.18 3.19 3.20 3.22 3.33 3.35 3.63 3.67 3.86 3.88 4.20 4.21 4.54 4.54 4.76 4.77 4.94 4.95 5.36 5.38 5.63 5.64 10.24 10.26 10.30 10.31 10.46 10.47 10.69 10.70 10.99 11.00 11.09 11.09 15.26 15.27 15.28 15.29 15.33 15.33 15.39 15.39 15.48 15.48 15.51 15.53 15.69 15.69 15.74 15.75 15.88 15.89 23.08 23.09 23.11 23.11 23.18 23.20 28.69 28.71 29.02 29.03 29.79 29.80 30.54 30.56 30.59 30.61 31.08 31.09 31.58 31.59 32.00 32.02 34.59 34.60

Further known sources of error: the phonons' missing dipole–dipole term.
